# Phonons of S14 in DFT: Pd2SCl6

Calculated with VASP (r²SCAN+rVV10) and phonopy.

## The displacements

| Run | Atom | Displacement (Å) | Energy above the undisplaced cell (meV) | Restoring force over displacement (eV/Å²) | Electronic steps |
| --- | --- | --- | --- | --- | --- |
| 1 | S 1 | 0.0200 −0.0001 0.0001 | 2.61 | 12.658 | 10 |
| 2 | S 1 | 0.0084 0.0182 0.0001 | 2.68 | 14.557 | 10 |
| 3 | S 1 | 0.0022 0.0036 0.0195 | 3.29 | 16.244 | 10 |
| 4 | S 2 | 0.0200 −0.0001 0.0001 | 2.95 | 15.977 | 10 |
| 5 | S 2 | 0.0084 0.0182 0.0001 | 3.15 | 16.219 | 10 |
| 6 | S 2 | 0.0022 0.0036 0.0195 | 2.49 | 11.902 | 10 |
| 7 | Cl 5 | 0.0200 −0.0001 0.0001 | 1.56 | 7.459 | 10 |
| 8 | Cl 5 | 0.0084 0.0182 0.0001 | 2.57 | 11.403 | 10 |
| 9 | Cl 5 | 0.0022 0.0036 0.0195 | 0.38 | 2.256 | 10 |
| 10 | Cl 6 | 0.0200 −0.0001 0.0001 | 0.58 | 2.853 | 10 |
| 11 | Cl 6 | 0.0084 0.0182 0.0001 | 0.47 | 1.928 | 10 |
| 12 | Cl 6 | 0.0022 0.0036 0.0195 | 1.95 | 9.173 | 10 |
| 13 | Cl 7 | 0.0200 −0.0001 0.0001 | 0.85 | 3.737 | 10 |
| 14 | Cl 7 | 0.0084 0.0182 0.0001 | 0.99 | 6.501 | 10 |
| 15 | Cl 7 | 0.0022 0.0036 0.0195 | 0.34 | 3.125 | 10 |
| 16 | Cl 8 | 0.0200 −0.0001 0.0001 | 0.39 | 2.320 | 10 |
| 17 | Cl 8 | 0.0084 0.0182 0.0001 | 1.69 | 8.153 | 10 |
| 18 | Cl 8 | 0.0022 0.0036 0.0195 | 0.50 | 1.951 | 10 |
| 19 | Cl 9 | 0.0200 −0.0001 0.0001 | 1.10 | 6.996 | 10 |
| 20 | Cl 9 | 0.0084 0.0182 0.0001 | 0.99 | 4.230 | 10 |
| 21 | Cl 9 | 0.0022 0.0036 0.0195 | 1.97 | 10.083 | 10 |
| 22 | Cl 10 | 0.0200 −0.0001 0.0001 | 1.75 | 6.867 | 10 |
| 23 | Cl 10 | 0.0084 0.0182 0.0001 | 0.80 | 4.151 | 10 |
| 24 | Cl 10 | 0.0022 0.0036 0.0195 | 1.92 | 9.907 | 10 |
| 25 | Cl 11 | 0.0200 −0.0001 0.0001 | 0.87 | 4.363 | 10 |
| 26 | Cl 11 | 0.0084 0.0182 0.0001 | 0.31 | 1.657 | 10 |
| 27 | Cl 11 | 0.0022 0.0036 0.0195 | 1.51 | 8.171 | 10 |
| 28 | Cl 12 | 0.0200 −0.0001 0.0001 | 0.54 | 2.151 | 10 |
| 29 | Cl 12 | 0.0084 0.0182 0.0001 | 1.24 | 5.460 | 10 |
| 30 | Cl 12 | 0.0022 0.0036 0.0195 | 2.72 | 14.142 | 10 |
| 31 | Cl 13 | 0.0200 −0.0001 0.0001 | 1.79 | 8.401 | 10 |
| 32 | Cl 13 | 0.0084 0.0182 0.0001 | 2.36 | 11.362 | 10 |
| 33 | Cl 13 | 0.0022 0.0036 0.0195 | 0.85 | 4.426 | 10 |
| 34 | Cl 14 | 0.0200 −0.0001 0.0001 | 1.10 | 5.143 | 10 |
| 35 | Cl 14 | 0.0084 0.0182 0.0001 | 1.77 | 8.719 | 10 |
| 36 | Cl 14 | 0.0022 0.0036 0.0195 | 1.43 | 6.194 | 10 |
| 37 | Cl 15 | 0.0200 −0.0001 0.0001 | 1.25 | 6.758 | 10 |
| 38 | Cl 15 | 0.0084 0.0182 0.0001 | 1.95 | 9.470 | 10 |
| 39 | Cl 15 | 0.0022 0.0036 0.0195 | 1.21 | 5.120 | 10 |
| 40 | Cl 16 | 0.0200 −0.0001 0.0001 | 0.96 | 5.096 | 10 |
| 41 | Cl 16 | 0.0084 0.0182 0.0001 | 1.88 | 9.492 | 10 |
| 42 | Cl 16 | 0.0022 0.0036 0.0195 | 1.69 | 8.948 | 10 |
| 43 | Pd 29 | 0.0200 −0.0001 0.0001 | 3.26 | 17.399 | 10 |
| 44 | Pd 29 | 0.0084 0.0182 0.0001 | 1.56 | 8.027 | 10 |
| 45 | Pd 29 | 0.0022 0.0036 0.0195 | 3.65 | 18.137 | 10 |
| 46 | Pd 30 | 0.0200 −0.0001 0.0001 | 3.43 | 17.321 | 10 |
| 47 | Pd 30 | 0.0084 0.0182 0.0001 | 1.75 | 8.842 | 10 |
| 48 | Pd 30 | 0.0022 0.0036 0.0195 | 3.78 | 19.844 | 10 |
| 49 | Pd 31 | 0.0200 −0.0001 0.0001 | 2.09 | 10.493 | 10 |
| 50 | Pd 31 | 0.0084 0.0182 0.0001 | 3.37 | 16.889 | 10 |
| 51 | Pd 31 | 0.0022 0.0036 0.0195 | 2.77 | 13.857 | 10 |
| 52 | Pd 32 | 0.0200 −0.0001 0.0001 | 2.14 | 10.531 | 10 |
| 53 | Pd 32 | 0.0084 0.0182 0.0001 | 3.44 | 17.009 | 10 |
| 54 | Pd 32 | 0.0022 0.0036 0.0195 | 2.56 | 12.844 | 10 |
| 55 | Pd 35 | 0.0200 −0.0001 0.0001 | 1.98 | 9.979 | 10 |
| 56 | Pd 35 | 0.0084 0.0182 0.0001 | 3.25 | 16.285 | 10 |
| 57 | Pd 35 | 0.0022 0.0036 0.0195 | 2.60 | 12.984 | 10 |
| 58 | S 1 | −0.0200 0.0001 −0.0001 | 2.24 | 11.588 | 10 |
| 59 | S 1 | −0.0084 −0.0182 −0.0001 | 3.03 | 13.963 | 10 |
| 60 | S 1 | −0.0022 −0.0036 −0.0195 | 3.46 | 17.513 | 10 |
| 61 | S 2 | −0.0200 0.0001 −0.0001 | 3.44 | 15.979 | 10 |
| 62 | S 2 | −0.0084 −0.0182 −0.0001 | 3.20 | 15.514 | 10 |
| 63 | S 2 | −0.0022 −0.0036 −0.0195 | 2.34 | 12.277 | 10 |
| 64 | Cl 5 | −0.0200 0.0001 −0.0001 | 1.49 | 7.845 | 10 |
| 65 | Cl 5 | −0.0084 −0.0182 −0.0001 | 2.20 | 12.466 | 10 |
| 66 | Cl 5 | −0.0022 −0.0036 −0.0195 | 0.53 | 2.315 | 10 |
| 67 | Cl 6 | −0.0200 0.0001 −0.0001 | 0.55 | 2.785 | 10 |
| 68 | Cl 6 | −0.0084 −0.0182 −0.0001 | 0.30 | 1.911 | 10 |
| 69 | Cl 6 | −0.0022 −0.0036 −0.0195 | 1.84 | 9.821 | 10 |
| 70 | Cl 7 | −0.0200 0.0001 −0.0001 | 0.65 | 3.797 | 10 |
| 71 | Cl 7 | −0.0084 −0.0182 −0.0001 | 1.53 | 6.113 | 10 |
| 72 | Cl 7 | −0.0022 −0.0036 −0.0195 | 0.91 | 3.113 | 10 |
| 73 | Cl 8 | −0.0200 0.0001 −0.0001 | 0.55 | 2.345 | 10 |
| 74 | Cl 8 | −0.0084 −0.0182 −0.0001 | 1.70 | 8.814 | 10 |
| 75 | Cl 8 | −0.0022 −0.0036 −0.0195 | 0.29 | 1.975 | 10 |
| 76 | Cl 9 | −0.0200 0.0001 −0.0001 | 1.67 | 6.813 | 10 |
| 77 | Cl 9 | −0.0084 −0.0182 −0.0001 | 0.72 | 4.301 | 10 |
| 78 | Cl 9 | −0.0022 −0.0036 −0.0195 | 2.07 | 10.132 | 10 |
| 79 | Cl 10 | −0.0200 0.0001 −0.0001 | 1.05 | 7.104 | 10 |
| 80 | Cl 10 | −0.0084 −0.0182 −0.0001 | 0.86 | 4.135 | 10 |
| 81 | Cl 10 | −0.0022 −0.0036 −0.0195 | 2.05 | 9.946 | 10 |
| 82 | Cl 11 | −0.0200 0.0001 −0.0001 | 0.89 | 4.488 | 10 |
| 83 | Cl 11 | −0.0084 −0.0182 −0.0001 | 0.33 | 1.561 | 10 |
| 84 | Cl 11 | −0.0022 −0.0036 −0.0195 | 1.66 | 7.695 | 10 |
| 85 | Cl 12 | −0.0200 0.0001 −0.0001 | 0.32 | 2.106 | 10 |
| 86 | Cl 12 | −0.0084 −0.0182 −0.0001 | 0.93 | 5.352 | 10 |
| 87 | Cl 12 | −0.0022 −0.0036 −0.0195 | 2.68 | 12.866 | 10 |
| 88 | Cl 13 | −0.0200 0.0001 −0.0001 | 1.69 | 9.034 | 10 |
| 89 | Cl 13 | −0.0084 −0.0182 −0.0001 | 2.05 | 10.725 | 10 |
| 90 | Cl 13 | −0.0022 −0.0036 −0.0195 | 0.94 | 4.496 | 10 |
| 91 | Cl 14 | −0.0200 0.0001 −0.0001 | 0.95 | 5.053 | 10 |
| 92 | Cl 14 | −0.0084 −0.0182 −0.0001 | 1.89 | 9.558 | 10 |
| 93 | Cl 14 | −0.0022 −0.0036 −0.0195 | 1.12 | 6.522 | 10 |
| 94 | Cl 15 | −0.0200 0.0001 −0.0001 | 1.37 | 6.365 | 10 |
| 95 | Cl 15 | −0.0084 −0.0182 −0.0001 | 1.96 | 10.108 | 10 |
| 96 | Cl 15 | −0.0022 −0.0036 −0.0195 | 0.80 | 4.945 | 10 |
| 97 | Cl 16 | −0.0200 0.0001 −0.0001 | 1.09 | 5.110 | 10 |
| 98 | Cl 16 | −0.0084 −0.0182 −0.0001 | 1.76 | 8.711 | 10 |
| 99 | Cl 16 | −0.0022 −0.0036 −0.0195 | 1.78 | 8.409 | 10 |
| 100 | Pd 29 | −0.0200 0.0001 −0.0001 | 3.63 | 17.028 | 10 |
| 101 | Pd 29 | −0.0084 −0.0182 −0.0001 | 1.69 | 8.176 | 10 |
| 102 | Pd 29 | −0.0022 −0.0036 −0.0195 | 3.53 | 17.777 | 10 |
| 103 | Pd 30 | −0.0200 0.0001 −0.0001 | 3.57 | 17.695 | 10 |
| 104 | Pd 30 | −0.0084 −0.0182 −0.0001 | 1.77 | 8.721 | 10 |
| 105 | Pd 30 | −0.0022 −0.0036 −0.0195 | 4.12 | 19.666 | 10 |
| 106 | Pd 32 | −0.0200 0.0001 −0.0001 | 2.10 | 10.643 | 10 |
| 107 | Pd 32 | −0.0084 −0.0182 −0.0001 | 3.36 | 16.991 | 10 |
| 108 | Pd 32 | −0.0022 −0.0036 −0.0195 | 2.60 | 12.980 | 10 |
| 109 | Pd 31 | −0.0200 0.0001 −0.0001 | 2.09 | 10.492 | 10 |
| 110 | Pd 31 | −0.0084 −0.0182 −0.0001 | 3.37 | 16.890 | 10 |
| 111 | Pd 31 | −0.0022 −0.0036 −0.0195 | 2.77 | 13.856 | 10 |
| 112 | Pd 35 | −0.0200 0.0001 −0.0001 | 1.98 | 9.977 | 10 |
| 113 | Pd 35 | −0.0084 −0.0182 −0.0001 | 3.25 | 16.284 | 10 |
| 114 | Pd 35 | −0.0022 −0.0036 −0.0195 | 2.60 | 12.983 | 10 |

## The run that the report quotes

```
DAV:   4    -0.357685585698E+03   -0.23031E-02   -0.21781E-02  5256   0.103E+00    0.319E-01
DAV:   5    -0.357685531813E+03    0.53885E-04   -0.29783E-03  4904   0.379E-01    0.143E-01
DAV:   6    -0.357685513233E+03    0.18579E-04   -0.58014E-04  5448   0.136E-01    0.778E-02
DAV:   7    -0.357685523557E+03   -0.10324E-04   -0.10339E-04  5296   0.656E-02    0.399E-02
DAV:   8    -0.357685527374E+03   -0.38163E-05   -0.15817E-05  4648   0.266E-02    0.150E-02
DAV:   9    -0.357685524573E+03    0.28006E-05   -0.27584E-06  2392   0.147E-02    0.500E-03
DAV:  10    -0.357685523822E+03    0.75084E-06   -0.13553E-06  2112   0.998E-03
   1 F= -.35768552E+03 E0= -.35768552E+03  d E =-.685822E-23
```

```
  FREE ENERGIE OF THE ION-ELECTRON SYSTEM (eV)
  ---------------------------------------------------
  free  energy   TOTEN  =      -357.68552382 eV

  energy  without entropy=     -357.68552382  energy(sigma->0) =     -357.68552382
 POSITION                                       TOTAL-FORCE (eV/Angst)
 -----------------------------------------------------------------------------------
      2.35817      3.31588      9.20428        -0.012041      0.022150      0.043149
     11.21685      8.60835     12.97633         0.010635     -0.001757     -0.004476
      1.79899      1.93655      1.07294        -0.012469      0.001656      0.006675
     10.65767      7.22901      4.84500         0.006062     -0.014810      0.002632
     12.63295      9.91576     12.39030        -0.002539     -0.011895      0.005562
      3.72632      3.71855     11.78888        -0.042702      0.015826      0.162080
      4.24910      6.84919     12.43762        -0.004593      0.017541      0.012350
      9.74239      5.22433      8.76578         0.014311     -0.010540     -0.006745
      5.49589      6.42642      8.75335         0.013383     -0.015604      0.001012
      8.48353      5.71046     12.23425        -0.016092      0.009915      0.004004
     10.67486      8.55300      9.77177         0.000848      0.000159      0.005732
      2.08024      2.38503      7.43767         0.024252      0.003895      0.021928
      6.71659      3.80869     10.40661         0.030579      0.004120      0.048432
      8.15245      8.69832     13.67583        -0.003558      0.003660     -0.008441
      7.42723      8.37243     10.42976         0.003245     -0.003755     -0.010581
      5.27973      3.34867      7.44273        -0.021140      0.015963      0.125585
     10.93560      8.15986      6.61160         0.005655      0.006970     -0.004046
      2.34098      1.99190      4.27751        -0.001006     -0.000808     -0.004908
      3.27345      5.32057      5.28349        -0.003673      0.003497      0.005445
      8.76674      3.69571      1.61165         0.005432     -0.017112     -0.012006
      4.53231      4.83444      1.81503         0.017376     -0.009283     -0.004467
      7.51995      4.11848      5.29592        -0.013828      0.015020     -0.003095
      9.28952      6.82634      2.26039         0.001025      0.004692      0.002166
      0.38289      0.62913      1.65897         0.001440      0.011033     -0.006181
      5.58861      2.17246      3.61951        -0.004139      0.003181      0.009377
      7.73611      7.19623      6.60655        -0.002542      0.003057     -0.003484
      6.29925      6.73621      3.64266         0.004147      0.004939     -0.003684
      4.86339      1.84658      0.37345         0.003889     -0.002956      0.008788
      9.43165      8.65019     11.68436         0.011350     -0.001037     -0.002948
      4.52132      3.49634      9.66039        -0.002756     -0.056078     -0.386191
      6.50792      5.27245      7.02464        -0.001651     -0.005542     -0.002280
      7.01367      6.08954     10.47112         0.001742      0.001742      0.003389
      8.49668      7.05219      4.40843        -0.002085      0.000566     -0.008204
      3.58419      1.89470      2.36491        -0.009568      0.001013      0.002714
      5.73607      3.97273      0.04145        -0.000396     -0.000116      0.000710
      6.00217      4.45536      3.57816         0.001409      0.000698      0.000007
 -----------------------------------------------------------------------------------
    total drift:                               -0.000304     -0.000603     -0.002444
```

## Frequencies at the wave vectors that the supercell holds, in THz

Further known sources of error: the phonons' missing dipole–dipole term.
